# A shear to the peak of the stress for S40: CoSn4S2N2O12

Its self-consistent runs, the preliminary ones and those for corrections included. Energies and band edges depend on the cutoff and k-points, and different programs and functionals share no zero. A gap that is reported also takes in k-points off these meshes
| Program | Functional | Cutoff (eV) | Cell | Å³/atom | k-points | Energy (eV) | Band edges on its mesh (eV) | Pressure (GPa) | Largest force (eV/Å) |
| --- | --- | --- | --- | --- | --- | --- | --- | --- | --- |
| Our DFT code | r2scan+rvv10 (spin) | 500 | Co2Sn8N4S4O24 | 14.474 | 10 | −77348.14748 | 6.1065 6.6966 | −0.215 | 0.6391 |
| Our DFT code | r2scan+rvv10 (spin) | 500 | Co2Sn8N4S4O24 | 14.259 | 20 | −77348.17972 | 6.3146 6.8701 | −0.099 | 0.2261 |
| Our DFT code | r2scan+rvv10 (spin) | 500 | Co2Sn8N4S4O24 | 13.986 | 20 | −77348.25880 | 6.5863 7.1280 | −0.095 | 0.0693 |
| Our DFT code | r2scan+rvv10 (spin) | 500 | Co2Sn8N4S4O24 | 13.990 | 20 | −77348.25486 | 6.5808 7.1217 | −0.001 | 0.0077 |
| Our DFT code | r2scan+rvv10 (spin) | 500 | Co2Sn8N4S4O24 | 13.990 | 52 | −77348.25487 | 6.5808 7.1217 | −0.001 | 0.0077 |
| Our DFT code | r2scan+rvv10 (spin) | 500 | Co2Sn8N4S4O24 | 13.990 | 34 | −77348.25488 | 6.5808 7.1217 | −0.001 | 0.0077 |
| Our DFT code | r2scan+rvv10 (spin) | 500 | Co2Sn8N4S4O24 | 13.990 | 32 | −77348.25288 | 6.5822 7.1228 | 0.006 | 0.0020 |
| Our DFT code | r2scan+rvv10 (spin) | 500 | Co2Sn8N4S4O24 | 14.130 | 32 | −77348.23730 | 6.4407 6.9783 | −0.405 | 0.0016 |
| Our DFT code | r2scan+rvv10 (spin) | 500 | Co2Sn8N4S4O24 | 14.130 | 32 | −77348.21916 | 6.4246 6.9448 | −0.748 | 0.0017 |
| Our DFT code | r2scan+rvv10 (spin) | 500 | Co2Sn8N4S4O24 | 14.130 | 32 | −77348.24921 | 6.4559 6.9834 | −0.131 | 0.0017 |
| Our DFT code | r2scan+rvv10 (spin) | 500 | Co2Sn8N4S4O24 | 13.990 | 32 | −77348.24355 | 6.5852 7.1216 | 0.002 | 0.0018 |
| Our DFT code | r2scan+rvv10 (spin) | 500 | Co2Sn8N4S4O24 | 13.990 | 32 | −77348.25252 | 6.5827 7.1231 | 0.008 | 0.0009 |
| Our DFT code | r2scan+rvv10 (spin) | 500 | Co2Sn8N4S4O24 | 13.994 | 32 | −77348.25289 | 6.5785 7.1187 | −0.001 | 0.0021 |
| Our DFT code | r2scan+rvv10 (spin) | 500 | Co2Sn8N4S4O24 | 14.005 | 32 | −77348.22539 | 6.5706 7.1204 | 0.111 | 0.0015 |
| Our DFT code | r2scan+rvv10 (spin) | 500 | Co2Sn8N4S4O24 | 14.074 | 32 | −77348.22997 | 6.5121 7.0608 | 0.046 | 0.0006 |
| Our DFT code | r2scan+rvv10 (spin) | 500 | Co2Sn8N4S4O24 | 14.107 | 32 | −77348.23061 | 6.4823 7.0278 | −0.006 | 0.0023 |
| Our DFT code | r2scan+rvv10 (spin) | 500 | Co2Sn8N4S4O24 | 14.104 | 32 | −77348.23062 | 6.4854 7.0311 | −0.001 | 0.0023 |
| Our DFT code | r2scan+rvv10 (spin) | 500 | Co2Sn8N4S4O24 | 13.998 | 32 | −77348.24682 | 6.5756 7.1171 | 0.013 | 0.0019 |
| Our DFT code | r2scan+rvv10 (spin) | 500 | Co2Sn8N4S4O24 | 14.009 | 32 | −77348.24686 | 6.5652 7.1057 | 0.001 | 0.0010 |
| Our DFT code | r2scan+rvv10 (spin) | 500 | Co2Sn8N4S4O24 | 14.024 | 32 | −77348.23707 | 6.5510 7.0945 | 0.018 | 0.0020 |
| Our DFT code | r2scan+rvv10 (spin) | 500 | Co2Sn8N4S4O24 | 14.041 | 32 | −77348.23718 | 6.5353 7.0771 | −0.001 | 0.0013 |
| Our DFT code | r2scan+rvv10 (spin) | 500 | Co2Sn8N4S4O24 | 14.140 | 32 | −77348.23631 | 6.4489 6.9833 | −0.099 | 0.0013 |
| Our DFT code | r2scan+rvv10 (spin) | 500 | Co2Sn8N4S4O24 | 14.058 | 32 | −77348.23741 | 6.5211 7.0620 | −0.015 | 0.0014 |
| Our DFT code | r2scan+rvv10 (spin) | 500 | Co2Sn8N4S4O24 | 14.067 | 32 | −77348.23763 | 6.5136 7.0535 | −0.023 | 0.0012 |
| Our DFT code | r2scan+rvv10 (spin) | 500 | Co2Sn8N4S4O24 | 14.077 | 32 | −77348.23775 | 6.5061 7.0467 | −0.024 | 0.0020 |
| Our DFT code | r2scan+rvv10 (spin) | 500 | Co2Sn8N4S4O24 | 14.063 | 32 | −77348.23791 | 6.5177 7.0590 | −0.016 | 0.0018 |
| Our DFT code | r2scan+rvv10 (spin) | 500 | Co2Sn8N4S4O24 | 14.054 | 32 | −77348.23794 | 6.5259 7.0678 | −0.004 | 0.0022 |
| Our DFT code | r2scan+rvv10 (spin) | 500 | Co2Sn8N4S4O24 | 14.051 | 32 | −77348.23795 | 6.5286 7.0710 | −0.001 | 0.0029 |
| Our DFT code | r2scan+rvv10 (spin) | 500 | Co2Sn8N4S4O24 | 14.093 | 32 | −77348.22999 | 6.4976 7.0438 | 0.011 | 0.0015 |
| Our DFT code | r2scan+rvv10 (spin) | 500 | Co2Sn8N4S4O24 | 14.098 | 32 | −77348.23048 | 6.4898 7.0345 | 0.001 | 0.0022 |
| Our DFT code | r2scan+rvv10 (spin) | 500 | Co2Sn8N4S4O24 | 14.103 | 32 | −77348.23062 | 6.4863 7.0319 | 0.000 | 0.0019 |
| Our DFT code | r2scan+rvv10 (spin) | 500 | Co2Sn8N4S4O24 | 14.030 | 32 | −77348.24240 | 6.5462 7.0869 | −0.007 | 0.0018 |
| Our DFT code | r2scan+rvv10 (spin) | 500 | Co2Sn8N4S4O24 | 14.024 | 32 | −77348.24240 | 6.5517 7.0931 | 0.002 | 0.0022 |
| Our DFT code | r2scan+rvv10 (spin) | 500 | Co2Sn8N4S4O24 | 14.072 | 32 | −77348.23384 | 6.5123 7.0570 | 0.007 | 0.0021 |
| Our DFT code | r2scan+rvv10 (spin) | 500 | Co2Sn8N4S4O24 | 14.077 | 32 | −77348.23397 | 6.5071 7.0510 | −0.002 | 0.0017 |
| Our DFT code | r2scan+rvv10 (spin) | 500 | Co2Sn8N4S4O24 | 14.077 | 32 | −77348.23396 | 6.5072 7.0514 | 0.000 | 0.0020 |
